# Isotope shifts of the vibrations: In2Ni3Si3, polymorph S9

The nominal charges in In2Ni3Si3 are In +3, Ni +2 and Si -4.

Settings, polymorph S9 of In2Ni3Si3
Our DFT code, 500 eV, 0 K, no spin or spin–orbit coupling; structure and forces: r²SCAN+rVV10
occupations: Gaussian smearing of 0.1 eV; no gap in r²SCAN+rVV10 on the 10×8×3 k-mesh
within 0.02 Å the structure has the symmetry Cm, so a line or a tensor's entry that only P1 allows may be a remnant of the relaxation
not calculated: anharmonicity, mixtures of isotopes

Largest harmonic isotope shift of an unmixed mode for each substitution, polymorph S9 of In2Ni3Si3
isotope  cm⁻¹   symmetry  element's share  shift (cm⁻¹)
³⁰Si     388.9  A         93%              -11.53
⁶²Ni     397.4  A         93%              -9.54
